# Inelastic neutron scattering: Er3Al4O4F13, polymorph S2

The nominal charges in Er3Al4O4F13 are Er +3, Al +3, O -2 and F -1.

Inelastic neutron scattering of polymorph S2: peaks of a powder's coherent one-phonon spectrum at 20 K, from the learned potential's phonons, averaged over Q from 2 to 10 1/Å
Polymorph S2's values are those of ordering S2 (P1, 48 atoms) alone. It stands for 100% of the weight at 300 K, which is its own and that of any other orderings that weren't calculated and are assigned to it. It is periodic, so disorder among the sites isn't included.
A peak is a bin, 1.29 meV wide, that stands over three combined standard errors above the dip between it and any higher one. The search starts after the first bin that lies wholly above 0.1 THz, and at most the ten highest are listed.
| Energy (meV) | THz | S (fm² per meV and atom) | Standard error of S over ten batches of directions |
| --- | --- | --- | --- |
| 11.0 | 2.65 | 0.1110 | ±0.0016 |
| 21.3 | 5.15 | 0.0771 | ±0.0008 |
| 23.9 | 5.77 | 0.0714 | ±0.0013 |
| 26.5 | 6.40 | 0.0594 | ±0.0005 |
| 29.0 | 7.02 | 0.0541 | ±0.0005 |
| 32.9 | 7.96 | 0.0524 | ±0.0006 |
| 43.2 | 10.46 | 0.0415 | ±0.0006 |
| 48.4 | 11.70 | 0.0329 | ±0.0004 |
| 54.9 | 13.27 | 0.0275 | ±0.0004 |
| 69.1 | 16.70 | 0.0191 | ±0.0003 |

Limits and warnings
The bars cover the sampling alone. Incoherent scattering, absorption, scattering by several phonons and the modes' widths are left out, as is which Q and E an instrument can reach.
No separate long-range electric term is added to the phonons, so the splitting of longitudinal from transverse optical modes is missing at Γ and rough near it.

Wall time and hardware
The phonons, the pair distributions and the neutron spectra together, in the learned potential, for S2 (48 atoms in the cell): 95 s on one H100 and 20 CPU cores, both shared with up to five other calculations.
